# A search for the whole electrode reaction for S8: In4TeCl16

Its self-consistent runs, the preliminary ones and those for corrections included. Energies and band edges depend on the cutoff and k-points, and different programs and functionals share no zero
| Program | Functional | Cutoff (eV) | Cell | Å³/atom | k-points | Energy (eV) | Pressure (GPa) | Largest force (eV/Å) |
| --- | --- | --- | --- | --- | --- | --- | --- | --- |
| VASP | r2scan+rvv10 (spin) | 500 | In2Cl6 | 28.165 | 10 | −90.39908 |  | 0.0186 |
| VASP | r2scan+rvv10 | 600 | In2Cl6 | 26.297 | 7 | −90.45019 | −0.010 | 0.0026 |
| VASP | r2scan+rvv10 | 600 | In2Cl6 | 26.297 | 33 | −90.45183 | 0.076 | 0.0034 |
| VASP | r2scan+rvv10 (spin) | 500 | Te8Cl32 | 33.565 | 4 | −416.43815 |  | 0.1289 |
| VASP | r2scan+rvv10 | 600 | Te8Cl32 | 29.219 | 2 | −417.06183 | −0.003 | 0.0088 |
| VASP | r2scan+rvv10 | 600 | Te8Cl32 | 29.219 | 8 | −417.07422 | 0.060 | 0.0093 |
| VASP | r2scan+rvv10 (spin) | 500 | Li1Cl1 | 16.998 | 10 | −14.03082 |  | 0.0000 |
| VASP | r2scan+rvv10 | 600 | Li1Cl1 | 16.451 | 10 | −14.03993 | −0.006 | 0.0000 |
| VASP | r2scan+rvv10 | 600 | Li1Cl1 | 16.451 | 35 | −14.04104 | 0.012 | 0.0000 |
| VASP | r2scan+rvv10 (spin) | 500 | Li26In6 | 18.285 | 3 | −246.64156 |  | 0.0926 |
| VASP | r2scan+rvv10 | 600 | Li26In6 | 18.186 | 3 | −246.94818 | 0.023 | 0.0075 |
| VASP | r2scan+rvv10 | 600 | Li26In6 | 18.186 | 10 | −246.63064 | −0.139 | 0.0347 |
| VASP | r2scan+rvv10 (spin) | 500 | Li2Te1 | 23.031 | 8 | −36.88849 |  | 0.0000 |
| VASP | r2scan+rvv10 | 600 | Li2Te1 | 22.937 | 8 | −36.89956 | 0.004 | 0.0000 |
| VASP | r2scan+rvv10 | 600 | Li2Te1 | 22.937 | 20 | −36.91311 | −0.192 | 0.0000 |
| VASP | r2scan+rvv10 (spin) | 500 | Li4In2 | 18.707 | 16 | −62.73301 |  | 0.0625 |
| VASP | r2scan+rvv10 | 600 | Li4In2 | 18.393 | 24 | −62.84043 | −0.026 | 0.0091 |
| VASP | r2scan+rvv10 | 600 | Li4In2 | 18.393 | 80 | −62.80805 | −0.064 | 0.0248 |
